# A search under pressure: Na4Tl2Zn12Ag3Hg3Au36

DFT here is VASP in r²SCAN+rVV10.

Tl at 5 GPa, as DFT relaxed it:
Fm-3m; a 4.712, b 4.712, c 4.712, α 90.0, β 90.0, γ 90.0
Tl 4a 0.000 0.000 0.000
Tl has 12 neighbours at 3.33 Å.

VASP's OSZICAR for Tl at 5 GPa, and the stress from its OUTCAR, to which the script adds a correction for the finite basis (the Pulay stress):
       N       E                     dE             d eps       ncg     rms          rms(c)
DAV:   1    -0.525687826370E+02   -0.52569E+02   -0.33411E-01  5216   0.726E+00    0.574E-01
DAV:   2    -0.525548127082E+02    0.13970E-01   -0.29868E-02  5264   0.218E+00    0.174E-01
DAV:   3    -0.525540136399E+02    0.79907E-03   -0.43424E-03  5776   0.828E-01    0.614E-02
DAV:   4    -0.525540526455E+02   -0.39006E-04   -0.18973E-04  5712   0.822E-02    0.715E-03
DAV:   5    -0.525540559072E+02   -0.32617E-05   -0.34538E-06  5968   0.108E-02    0.224E-03
DAV:   6    -0.525540587810E+02   -0.28738E-05   -0.91794E-07  5520   0.466E-03    0.490E-04
DAV:   7    -0.525540589116E+02   -0.13065E-06   -0.77046E-09  4320   0.510E-04
   1 F= -.52554059E+02 E0= -.52553035E+02  d E =-.204738E-02
  in kB      48.00156    48.00156    48.00156    -0.00000    -0.00000    -0.00000
  external pressure =       48.00 kB  Pullay stress =        0.00 kB

Zn3Au5 at 5 GPa, as DFT relaxed it:
Ibam; a 5.430, b 10.856, c 33.569, α 90.0, β 90.0, γ 90.0
Zn 16k 0.284 0.145 0.312
Zn 16k 0.206 0.360 0.436
Zn 8h 0.500 0.500 0.376
Zn 4c 0.000 0.000 0.500
Zn 4a 0.000 0.000 0.250
Au 16k 0.494 0.258 0.375
Au 16k 0.207 0.106 0.439
Au 16k 0.215 0.099 0.187
Au 8j 0.446 0.260 0.500
Au 8i 0.500 0.000 0.376
Au 8g 0.500 0.259 0.250
Au 4d 0.500 0.000 0.500
Au 4b 0.500 0.000 0.250
Zn has 8 or 10 Au at 2.60–2.91 Å; Au–Au contacts of 2.72–3.14 Å.

VASP's OSZICAR for Zn3Au5 at 5 GPa, and the stress from its OUTCAR, to which the script adds a correction for the finite basis (the Pulay stress):
       N       E                     dE             d eps       ncg     rms          rms(c)
DAV:   1    -0.219335867618E+04   -0.21934E+04   -0.22440E+01 33465   0.315E+01    0.223E+01
DAV:   2    -0.219271095796E+04    0.64772E+00   -0.43856E+00 35295   0.255E+01    0.152E+01
DAV:   3    -0.219278507366E+04   -0.74116E-01   -0.10208E+00 35940   0.148E+01    0.257E+00
DAV:   4    -0.219274363866E+04    0.41435E-01   -0.34099E-01 31365   0.105E+01    0.945E-01
DAV:   5    -0.219273815467E+04    0.54840E-02   -0.13437E-01 30090   0.860E+00    0.700E-01
DAV:   6    -0.219273752590E+04    0.62877E-03   -0.61659E-02 37170   0.343E+00    0.409E-01
DAV:   7    -0.219273945841E+04   -0.19325E-02   -0.23545E-02 33600   0.120E+00    0.412E-01
DAV:   8    -0.219273975361E+04   -0.29519E-03   -0.41119E-03 28485   0.578E-01    0.242E-01
DAV:   9    -0.219273984095E+04   -0.87339E-04   -0.27442E-03 24135   0.982E-01    0.644E-02
DAV:  10    -0.219273968974E+04    0.15120E-03   -0.70175E-04 21690   0.487E-01    0.231E-02
DAV:  11    -0.219273967823E+04    0.11519E-04   -0.28125E-04 23325   0.204E-01    0.280E-02
DAV:  12    -0.219273968308E+04   -0.48520E-05   -0.15609E-04 19845   0.688E-02
   1 F= -.21927397E+04 E0= -.21927038E+04  d E =-.716805E-01
  in kB      47.19865    46.75342    47.55206     0.00000     0.00000     0.00000
  external pressure =       47.17 kB  Pullay stress =        0.00 kB

ZnAgAu2 at 5 GPa, as DFT relaxed it:
P4/mmm; a 2.914, b 2.914, c 7.398, α 90.0, β 90.0, γ 90.0
Zn 1d 0.500 0.500 0.500
Ag 1c 0.500 0.500 0.000
Au 2g 0.000 0.000 0.270
Zn has 8 Au at 2.67 Å; Ag has 8 Au at 2.87 Å; Au–Au contacts of 2.91 Å.

VASP's OSZICAR for ZnAgAu2 at 5 GPa, and the stress from its OUTCAR, to which the script adds a correction for the finite basis (the Pulay stress):
       N       E                     dE             d eps       ncg     rms          rms(c)
DAV:   1    -0.126810858100E+03   -0.12681E+03   -0.17272E+00 10440   0.376E+01    0.506E+00
DAV:   2    -0.126728632381E+03    0.82226E-01   -0.43037E-01 10072   0.260E+01    0.360E+00
DAV:   3    -0.126732775671E+03   -0.41433E-02   -0.71859E-02 10688   0.101E+01    0.149E+00
DAV:   4    -0.126731755316E+03    0.10204E-02   -0.24819E-02 10704   0.600E+00    0.196E-01
DAV:   5    -0.126731757862E+03   -0.25459E-05   -0.30324E-03 11656   0.124E+00    0.691E-02
DAV:   6    -0.126731786729E+03   -0.28867E-04   -0.42536E-04 11960   0.183E-01    0.412E-02
DAV:   7    -0.126731759271E+03    0.27458E-04   -0.33788E-05  9968   0.884E-02    0.829E-03
DAV:   8    -0.126731756580E+03    0.26919E-05   -0.61606E-06  6904   0.940E-02    0.248E-03
DAV:   9    -0.126731757110E+03   -0.52994E-06   -0.71975E-07  4304   0.168E-02
   1 F= -.12673176E+03 E0= -.12673008E+03  d E =-.336020E-02
  in kB      51.85523    51.85523    45.19832     0.00000     0.00000     0.00000
  external pressure =       49.64 kB  Pullay stress =        0.00 kB

ZnAu3 at 5 GPa, as DFT relaxed it:
Cmce; a 16.263, b 5.602, c 5.590, α 90.0, β 90.0, γ 90.0
Zn 8d 0.363 0.000 0.500
Au 8f 0.500 0.181 0.681
Au 8d 0.119 0.500 0.000
Au 8e 0.250 0.247 0.250
Zn has 10 Au at 2.64–2.82 Å; Au–Au contacts of 2.80–2.91 Å.

VASP's OSZICAR for ZnAu3 at 5 GPa, and the stress from its OUTCAR, to which the script adds a correction for the finite basis (the Pulay stress):
       N       E                     dE             d eps       ncg     rms          rms(c)
DAV:   1     0.102100909490E+05    0.10210E+05   -0.11990E+05 19840   0.457E+03
DAV:   2     0.245424046461E+04   -0.77559E+04   -0.76160E+04 18160   0.193E+03
DAV:   3    -0.772214746710E+02   -0.25315E+04   -0.23962E+04 24008   0.106E+03
DAV:   4    -0.678246467402E+03   -0.60102E+03   -0.56049E+03 29343   0.551E+02
DAV:   5    -0.758499148603E+03   -0.80253E+02   -0.75260E+02 31208   0.214E+02
DAV:   6    -0.765995433945E+03   -0.74963E+01   -0.72449E+01 32256   0.589E+01    0.540E+01
DAV:   7    -0.635687642724E+03    0.13031E+03   -0.39211E+01 27968   0.697E+01    0.312E+01
DAV:   8    -0.632327595981E+03    0.33600E+01   -0.57841E+00 29880   0.265E+01    0.262E+01
DAV:   9    -0.629958658522E+03    0.23689E+01   -0.42807E+00 30784   0.244E+01    0.227E+01
DAV:  10    -0.629733408826E+03    0.22525E+00   -0.84305E-01 30440   0.181E+01    0.252E+01
DAV:  11    -0.629335365897E+03    0.39804E+00   -0.54964E+00 30480   0.355E+01    0.915E+00
DAV:  12    -0.629443839042E+03   -0.10847E+00   -0.41596E-01 29616   0.510E+00    0.753E+00
DAV:  13    -0.629459583066E+03   -0.15744E-01   -0.22934E-02 31176   0.119E+00    0.607E+00
DAV:  14    -0.629415258647E+03    0.44324E-01   -0.26809E-01 23568   0.115E+01    0.168E+00
DAV:  15    -0.629418040540E+03   -0.27819E-02   -0.53355E-02 30856   0.264E+00    0.203E+00
DAV:  16    -0.629419263256E+03   -0.12227E-02   -0.36937E-03 30832   0.537E-01    0.169E+00
DAV:  17    -0.629422790323E+03   -0.35271E-02   -0.21881E-03 27680   0.809E-01    0.120E+00
DAV:  18    -0.629423182831E+03   -0.39251E-03   -0.18399E-03 29752   0.290E-01    0.736E-01
DAV:  19    -0.629423469106E+03   -0.28628E-03   -0.10067E-03 31632   0.296E-01    0.518E-01
DAV:  20    -0.629424403681E+03   -0.93458E-03   -0.42368E-04 27856   0.334E-01    0.360E-01
DAV:  21    -0.629423940131E+03    0.46355E-03   -0.15770E-03 26888   0.521E-01    0.135E-01
DAV:  22    -0.629423929981E+03    0.10150E-04   -0.53677E-04 30240   0.224E-01    0.930E-02
DAV:  23    -0.629423932153E+03   -0.21721E-05   -0.93703E-05 27072   0.116E-01    0.705E-02
DAV:  24    -0.629423904919E+03    0.27234E-04   -0.67342E-06 10544   0.357E-02    0.406E-02
DAV:  25    -0.629423875613E+03    0.29306E-04   -0.53707E-05 23376   0.963E-02    0.465E-02
DAV:  26    -0.629423877656E+03   -0.20435E-05   -0.52721E-06  9672   0.474E-02
   1 F= -.62942388E+03 E0= -.62941859E+03  d E =-.105773E-01
  in kB      60.76793    42.15765    44.11871     0.00000     0.00000     0.00000
  external pressure =       49.01 kB  Pullay stress =        0.00 kB

NaHg2 at 5 GPa, as DFT relaxed it:
P6/mmm; a 4.841, b 4.841, c 3.111, α 90.0, β 90.0, γ 120.0
Na 1a 0.000 0.000 0.000
Hg 2d 0.667 0.333 0.500
Na has 14 neighbours at 3.11–3.20 Å; Hg has 11 neighbours at 2.80–3.20 Å.

VASP's OSZICAR for NaHg2 at 5 GPa, and the stress from its OUTCAR, to which the script adds a correction for the finite basis (the Pulay stress):
       N       E                     dE             d eps       ncg     rms          rms(c)
DAV:   1    -0.101374357607E+03   -0.10137E+03   -0.45462E-01  5944   0.948E+00    0.268E+00
DAV:   2    -0.101367407713E+03    0.69499E-02   -0.49549E-02  7472   0.267E+00    0.166E+00
DAV:   3    -0.101366711230E+03    0.69648E-03   -0.55437E-03  7608   0.694E-01    0.410E-01
DAV:   4    -0.101366425358E+03    0.28587E-03   -0.81050E-04  6704   0.435E-01    0.388E-02
DAV:   5    -0.101366409895E+03    0.15463E-04   -0.38976E-05  7256   0.849E-02    0.350E-02
DAV:   6    -0.101366378403E+03    0.31491E-04   -0.41572E-06  5560   0.160E-02    0.133E-02
DAV:   7    -0.101366383886E+03   -0.54827E-05   -0.38611E-07  4416   0.788E-03    0.367E-03
DAV:   8    -0.101366379852E+03    0.40339E-05   -0.28011E-07  3888   0.575E-03    0.131E-03
DAV:   9    -0.101366380250E+03   -0.39772E-06   -0.63417E-08  3632   0.311E-03
   1 F= -.10136638E+03 E0= -.10136402E+03  d E =-.471264E-02
  in kB      59.91270    59.91270    33.05995     0.00000    -0.00000     0.00000
  external pressure =       50.96 kB  Pullay stress =        0.00 kB

NaAu2 at 5 GPa, as DFT relaxed it:
Fd-3m (origin choice 1); a 7.671, b 7.671, c 7.671, α 90.0, β 90.0, γ 90.0
Na 8a 0.250 0.250 0.250
Au 16d 0.375 0.875 0.125
Na has 12 Au at 3.18 Å; Au–Au contacts of 2.71 Å.

VASP's OSZICAR for NaAu2 at 5 GPa, and the stress from its OUTCAR, to which the script adds a correction for the finite basis (the Pulay stress):
       N       E                     dE             d eps       ncg     rms          rms(c)
DAV:   1    -0.206324565982E+03   -0.20632E+03   -0.16492E+00  5196   0.145E+01    0.586E+00
DAV:   2    -0.206286666419E+03    0.37900E-01   -0.12110E-01  5976   0.475E+00    0.442E+00
DAV:   3    -0.206284157058E+03    0.25094E-02   -0.26474E-02  6168   0.159E+00    0.765E-01
DAV:   4    -0.206283211450E+03    0.94561E-03   -0.48540E-03  6096   0.104E+00    0.815E-02
DAV:   5    -0.206283175621E+03    0.35829E-04   -0.25614E-04  5872   0.241E-01    0.238E-02
DAV:   6    -0.206283175423E+03    0.19863E-06   -0.12950E-05  4704   0.455E-02
   1 F= -.20628318E+03 E0= -.20627846E+03  d E =-.943348E-02
  in kB      53.32976    53.32976    53.32976    -0.00000     0.00000    -0.00000
  external pressure =       53.33 kB  Pullay stress =        0.00 kB
